# More states and competing phases in DFT: TlPPo3

DFT here is VASP in r²SCAN+rVV10.

Tl2Po3, as DFT relaxed it:
C2/c; a 10.515, b 8.505, c 9.023, α 90.0, β 115.4, γ 90.0
Tl 8f 0.207 0.499 0.853
Po 8f 0.000 0.732 0.500
Po 4e 0.000 0.000 0.250
Tl has 8 Po at 3.58–3.60 Å; Po–Po contacts of 3.21 Å.

The relaxation of Tl2Po3 on the coarser k-mesh, printed by the script:
step   energy/eV  volume/Å³  force/(eV/Å)  pressure/GPa  cycles
   1  -564.57582    375.349        0.1959        -0.812      10
   2   -564.6001    367.887        0.2029        -0.205      10
   3  -564.59064    366.728        0.4028         0.329      10
   4   -564.6423    368.831        0.1784        -0.161      10
   5  -564.65508    362.858        0.2225         0.322      10
   6  -564.67814    367.665        0.2197         0.166      11
   7  -564.70639    368.181          0.08        -0.111      10
   8  -564.74463     366.22        0.1347        -0.033      10
   9  -564.77676    363.799        0.2324         0.059      10
  10  -564.81702    359.173        0.2091         0.261      12
  11  -564.81622     354.44        0.3432         0.629      10
  12  -564.86351    356.656        0.2266         0.413      10
  13  -564.87419    352.915        0.2438         0.794      10
  14  -564.91722    357.992        0.1783         0.276      10
  15  -564.93342    359.032        0.1256         0.298      11
  16  -564.94553    362.549        0.0839        -0.071      10
  17  -564.95128    363.433        0.0476        -0.049      10
  18  -564.95373    362.597        0.0385         0.006      12
  19  -564.95532    361.905        0.0221         0.043      12
  20  -564.95603    362.157         0.021         0.026      12
  21  -564.95637    362.367        0.0142        -0.021      12
  22  -564.90671    362.367        0.0869         0.097      10
  23   -564.8991     369.64        0.1894         -0.66      18
  24  -564.90805    365.571        0.1199         0.002      10
  25   -564.9088     369.92        0.1079        -0.079      13
  26  -564.92628    366.223        0.0326         -0.21      11
  27  -564.92787    363.788        0.0466        -0.008      10
  28  -564.93268    365.359        0.0245        -0.014      11
  29   -564.9331    364.681        0.0044        -0.035      11
  30   -564.9333    364.501        0.0011        -0.013      12

VASP's OSZICAR for Tl2Po3, on the final 5×5×4 k-mesh:
       N       E                     dE             d eps       ncg     rms          rms(c)
DAV:   1    -0.564957036823E+03   -0.56496E+03   -0.29083E+00  9302   0.189E+01    0.117E+00
DAV:   2    -0.564934244188E+03    0.22793E-01   -0.25582E-01 10573   0.552E+00    0.551E-01
DAV:   3    -0.564934762488E+03   -0.51830E-03   -0.41948E-02 10367   0.186E+00    0.223E-01
DAV:   4    -0.564935817377E+03   -0.10549E-02   -0.29921E-03 10128   0.468E-01    0.823E-02
DAV:   5    -0.564936005688E+03   -0.18831E-03   -0.57360E-04 10499   0.167E-01    0.129E-02
DAV:   6    -0.564936013109E+03   -0.74210E-05   -0.37961E-05  8008   0.688E-02    0.712E-03
DAV:   7    -0.564936017770E+03   -0.46605E-05   -0.51966E-06  4763   0.254E-02    0.212E-03
DAV:   8    -0.564936020608E+03   -0.28379E-05   -0.18300E-06  4301   0.191E-02
   1 F= -.56493602E+03 E0= -.56493334E+03  d E =-.535297E-02

Tl5Po3, as DFT relaxed it:
I4/mcm; a 9.112, b 9.112, c 12.855, α 90.0, β 90.0, γ 90.0
Tl 16l 0.853 0.353 0.340
Tl 4c 0.000 0.000 0.500
Po 8h 0.157 0.657 0.000
Po 4a 0.000 0.000 0.250
Tl has 5 or 6 Po at 3.21–3.67 Å.

The relaxation of Tl5Po3 on the coarser k-mesh, printed by the script:
step   energy/eV  volume/Å³  force/(eV/Å)  pressure/GPa  cycles
   1  -882.93076     558.76        0.1183        -1.267       9
   2  -882.98322    547.659        0.1424        -0.839      11
   3  -882.98546     526.35        0.2429         0.748       9
   4  -883.02076    533.126        0.2135         0.068      11
   5   -883.0458    532.406        0.0702         0.103      10
   6  -883.04837    534.061        0.0054        -0.018      12
   7  -883.04853    533.661        0.0019         0.024      11

VASP's OSZICAR for Tl5Po3, on the final 5×5×5 k-mesh:
       N       E                     dE             d eps       ncg     rms          rms(c)
DAV:   1    -0.883194573478E+03   -0.88319E+03   -0.50614E+00  8000   0.209E+01    0.165E+00
DAV:   2    -0.883131918664E+03    0.62655E-01   -0.42229E-01  8592   0.588E+00    0.813E-01
DAV:   3    -0.883131900762E+03    0.17901E-04   -0.10967E-01  8472   0.264E+00    0.337E-01
DAV:   4    -0.883132789939E+03   -0.88918E-03   -0.92747E-03  8264   0.101E+00    0.163E-01
DAV:   5    -0.883133259084E+03   -0.46915E-03   -0.20886E-03  8536   0.258E-01    0.309E-02
DAV:   6    -0.883133209135E+03    0.49950E-04   -0.19211E-04  8472   0.156E-01    0.115E-02
DAV:   7    -0.883133221868E+03   -0.12734E-04   -0.75306E-05  7144   0.763E-02    0.653E-03
DAV:   8    -0.883133230839E+03   -0.89708E-05   -0.56742E-06  3192   0.316E-02    0.192E-03
DAV:   9    -0.883133233279E+03   -0.24399E-05   -0.34692E-06  3216   0.123E-02
   1 F= -.88313323E+03 E0= -.88312178E+03  d E =-.229075E-01

Tl2Po5, as DFT relaxed it:
C2/m; a 11.256, b 8.813, c 5.775, α 90.0, β 114.0, γ 90.0
Tl 4i 0.209 0.500 0.375
Po 2a 0.000 0.000 0.000
Po 8j 0.891 0.266 0.224
Tl has 9 Po at 3.44–3.92 Å; Po–Po contacts of 3.14–3.19 Å.

The relaxation of Tl2Po5 on the coarser k-mesh, printed by the script:
step   energy/eV  volume/Å³  force/(eV/Å)  pressure/GPa  cycles
   1  -399.96646    269.535         0.129        -0.887       9
   2  -399.98704    264.168        0.1629        -0.409      10
   3  -399.94481    257.173        0.3909         1.135      11
   4  -399.98294    261.374        0.1486         0.234      12
   5   -399.9595    258.641        0.2936          0.38      11
   6  -399.99976    261.928        0.0743          0.21      12
   7  -400.00113    260.991         0.066         0.029      10
   8  -400.00509     261.75        0.0147        -0.006      10

VASP's OSZICAR for Tl2Po5, on the final 6×5×5 k-mesh:
       N       E                     dE             d eps       ncg     rms          rms(c)
DAV:   1    -0.399954328857E+03   -0.39995E+03   -0.16170E+00  9632   0.168E+01    0.770E-01
DAV:   2    -0.399954517063E+03   -0.18821E-03   -0.12468E-01 11303   0.451E+00    0.404E-01
DAV:   3    -0.399955596609E+03   -0.10795E-02   -0.12506E-02 10751   0.131E+00    0.165E-01
DAV:   4    -0.399956197477E+03   -0.60087E-03   -0.11616E-03 11576   0.337E-01    0.463E-02
DAV:   5    -0.399956263040E+03   -0.65563E-04   -0.16875E-04 10780   0.115E-01    0.980E-03
DAV:   6    -0.399956267384E+03   -0.43436E-05   -0.12471E-05  9384   0.598E-02    0.330E-03
DAV:   7    -0.399956268780E+03   -0.13962E-05   -0.79290E-07  4469   0.133E-02
   1 F= -.39995627E+03 E0= -.39995017E+03  d E =-.121954E-01

Further known sources of error: an incomplete relaxation.
